# A search for the whole electrode reaction for S6: CoSn4S2N2O12

Its self-consistent runs, the preliminary ones and those for corrections included. Energies and band edges depend on the cutoff and k-points, and different programs and functionals share no zero
| Program | Functional | Cutoff (eV) | Cell | Å³/atom | k-points | Energy (eV) | Pressure (GPa) | Largest force (eV/Å) |
| --- | --- | --- | --- | --- | --- | --- | --- | --- |
| VASP | r2scan+rvv10 (spin) | 500 | N4 | 22.291 | 15 | −36.05273 |  | 0.8849 |
| VASP | r2scan+rvv10 | 600 | N4 | 20.298 | 9 | −36.10098 | 0.019 | 0.0264 |
| VASP | r2scan+rvv10 | 600 | N4 | 20.013 | 9 | −36.10137 | 0.050 | 0.0315 |
| VASP | r2scan+rvv10 | 600 | N4 | 20.013 | 39 | −36.10162 | −0.013 | 0.0309 |
| VASP | r2scan+rvv10 (spin) | 500 | Co4S8 | 14.048 | 6 | −124.21548 |  | 0.1117 |
| VASP | r2scan+rvv10 (spin) | 600 | Co4S8 | 13.936 | 8 | −124.44558 | −0.133 | 0.0024 |
| VASP | r2scan+rvv10 | 500 | Co4S8 | 13.936 | 15 | −122.86960 |  | 0.4805 |
| VASP | r2scan+rvv10 (spin) | 500 | Co4S8 | 13.936 | 15 | −124.26033 |  | 0.0087 |
| VASP | r2scan+rvv10 (spin) | 500 | Co4S8 | 13.936 | 35 | −123.89811 |  | 0.2230 |
| VASP | r2scan+rvv10 (spin) | 500 | Co8S16 | 13.936 | 14 | −247.52652 |  | 0.1661 |
| VASP | r2scan+rvv10 (spin) | 500 | Co4S8 | 15.904 | 15 | −123.17196 |  | 0.5692 |
| VASP | r2scan+rvv10 (spin) | 500 | Co4S8 | 15.904 | 35 | −122.94404 |  | 0.7865 |
| VASP | r2scan+rvv10 (spin) | 500 | Co8S16 | 15.904 | 14 | −245.49771 |  | 0.5602 |
| VASP | r2scan+rvv10 (spin) | 600 | Co4S8 | 13.936 | 22 | −124.42160 | −0.118 | 0.0097 |
| VASP | r2scan+rvv10 (spin) | 500 | Sn2O4 | 12.091 | 15 | −83.33456 |  | 0.0493 |
| VASP | r2scan+rvv10 | 600 | Sn2O4 | 12.022 | 12 | −83.33614 | −0.017 | 0.0026 |
| VASP | r2scan+rvv10 | 600 | Sn2O4 | 12.022 | 42 | −83.34061 | 0.068 | 0.0047 |
| VASP | r2scan+rvv10 (spin) | 500 | Co4S6O24 | 12.413 | 4 | −284.83486 |  | 0.7709 |
| VASP | r2scan+rvv10 (spin) | 600 | Co4S6O24 | 12.573 | 4 | −286.02708 | 0.018 | 0.0254 |
| VASP | r2scan+rvv10 (spin) | 600 | Co4S6O24 | 12.573 | 13 | −286.02690 | −0.108 | 0.0249 |
| VASP | r2scan+rvv10 | 500 | Co4S6O24 | 12.573 | 6 | −282.85403 |  | 1.0665 |
| VASP | r2scan+rvv10 (spin) | 500 | Co4S6O24 | 12.573 | 6 | −285.72194 |  | 0.0280 |
| VASP | r2scan+rvv10 (spin) | 500 | Co4S6O24 | 12.573 | 6 | −285.71690 |  | 0.0671 |
| VASP | r2scan+rvv10 (spin) | 500 | Co4S6O24 | 12.573 | 6 | −285.86863 |  | 0.0945 |
| VASP | r2scan+rvv10 (spin) | 500 | Co4S6O24 | 12.573 | 6 | −285.86251 |  | 0.0787 |
| VASP | r2scan+rvv10 | 600 | Co4S6O24 | 11.500 | 4 | −284.59204 | −0.064 | 0.0124 |
| VASP | r2scan+rvv10 (spin) | 600 | Co4S6O24 | 12.573 | 13 | −286.17321 | −0.264 | 0.0906 |
| VASP | r2scan+rvv10 | 600 | Co4S6O24 | 11.500 | 13 | −284.59343 | −0.111 | 0.0126 |
| VASP | r2scan+rvv10 (spin) | 500 | Sn4S6O24 | 15.006 | 4 | −332.94547 |  | 0.1869 |
| VASP | r2scan+rvv10 | 600 | Sn4S6O24 | 13.463 | 4 | −333.37970 | −0.091 | 0.0116 |
| VASP | r2scan+rvv10 | 600 | Sn4S6O24 | 13.383 | 4 | −333.38032 | 0.046 | 0.0088 |
| VASP | r2scan+rvv10 | 600 | Sn4S6O24 | 13.383 | 14 | −333.38139 | −0.006 | 0.0095 |
| VASP | r2scan+rvv10 (spin) | 500 | Li2O1 | 7.961 | 16 | −19.90133 |  | 0.0000 |
| VASP | r2scan+rvv10 | 600 | Li2O1 | 7.968 | 10 | −19.90801 | 0.002 | 0.0000 |
| VASP | r2scan+rvv10 | 600 | Li2O1 | 7.968 | 35 | −19.90823 | 0.003 | 0.0000 |
| VASP | r2scan+rvv10 (spin) | 500 | Li30Sn8 | 18.597 | 3 | −331.44023 |  | 0.0499 |
| VASP | r2scan+rvv10 | 600 | Li30Sn8 | 18.605 | 4 | −331.71199 | 0.066 | 0.0054 |
| VASP | r2scan+rvv10 | 600 | Li30Sn8 | 18.605 | 8 | −331.67440 | −0.018 | 0.0122 |
| VASP | r2scan+rvv10 (spin) | 500 | Li8Co1N3 | 10.788 | 18 | −78.70379 |  | 0.2380 |
| VASP | r2scan+rvv10 (spin) | 600 | Li8Co1N3 | 10.712 | 18 | −78.79002 | −0.033 | 0.0224 |
| VASP | r2scan+rvv10 (spin) | 600 | Li8Co1N3 | 10.712 | 60 | −78.78168 | 0.015 | 0.0270 |
| VASP | r2scan+rvv10 | 500 | Li8Co1N3 | 10.712 | 23 | −77.51103 |  | 0.8318 |
| VASP | r2scan+rvv10 (spin) | 500 | Li8Co1N3 | 10.712 | 23 | −78.70302 |  | 0.0201 |
| VASP | r2scan+rvv10 (spin) | 500 | Li16Co2N6 | 10.712 | 13 | −157.38083 |  | 0.0301 |
| VASP | r2scan+rvv10 (spin) | 500 | Li8Co1N3 | 10.712 | 25 | −78.70114 |  | 0.0198 |
| VASP | r2scan+rvv10 (spin) | 500 | Li16Co2N6 | 10.712 | 19 | −157.41078 |  | 0.0306 |
| VASP | r2scan+rvv10 (spin) | 500 | Li8Co1N3 | 10.712 | 25 | −78.70059 |  | 0.0206 |
| VASP | r2scan+rvv10 (spin) | 500 | Li16Co2N6 | 10.712 | 19 | −157.41766 |  | 0.0385 |
| VASP | r2scan+rvv10 (spin) | 500 | Li8Co1N3 | 10.712 | 25 | −78.70102 |  | 0.0212 |
| VASP | r2scan+rvv10 (spin) | 600 | Li8Co1N3 | 10.712 | 50 | −78.78320 | −0.002 | 0.0264 |
| VASP | r2scan+rvv10 (spin) | 500 | Li9S3N1 | 12.798 | 6 | −84.43494 |  | 0.0714 |
| VASP | r2scan+rvv10 | 600 | Li9S3N1 | 12.611 | 4 | −84.47747 | −0.001 | 0.0029 |
| VASP | r2scan+rvv10 | 600 | Li9S3N1 | 12.611 | 14 | −84.47894 | −0.063 | 0.0025 |
| VASP | r2scan+rvv10 (spin) | 500 | Li6N2 | 8.394 | 12 | −45.98804 |  | 0.0185 |
| VASP | r2scan+rvv10 | 600 | Li6N2 | 8.404 | 10 | −46.01380 | 0.009 | 0.0023 |
| VASP | r2scan+rvv10 | 600 | Li6N2 | 8.404 | 36 | −46.01555 | 0.013 | 0.0033 |
| VASP | r2scan+rvv10 (spin) | 500 | Li16O8 | 7.962 | 12 | −159.20865 |  | 0.0279 |
| VASP | r2scan+rvv10 | 600 | Li16O8 | 7.965 | 8 | −159.26018 | −0.021 | 0.0316 |
| VASP | r2scan+rvv10 | 600 | Li16O8 | 7.965 | 27 | −159.26097 | −0.023 | 0.0314 |
| VASP | r2scan+rvv10 (spin) | 500 | Li14Sn4 | 17.565 | 8 | −161.37037 |  | 0.0787 |
| VASP | r2scan+rvv10 | 600 | Li14Sn4 | 17.584 | 11 | −161.52175 | −0.001 | 0.0247 |
| VASP | r2scan+rvv10 | 600 | Li14Sn4 | 17.584 | 33 | −161.52745 | −0.136 | 0.0589 |
| VASP | r2scan+rvv10 (spin) | 500 | Co1 | 11.031 | 29 | −13.90649 |  | 0.0000 |
| VASP | r2scan+rvv10 (spin) | 600 | Co1 | 10.802 | 72 | −13.93967 | 0.095 | 0.0000 |
| VASP | r2scan+rvv10 | 500 | Co1 | 10.802 | 145 | −13.08435 |  | 0.0000 |
| VASP | r2scan+rvv10 (spin) | 500 | Co1 | 10.802 | 145 | −13.90750 |  | 0.0000 |
| VASP | r2scan+rvv10 (spin) | 500 | Co2 | 10.802 | 85 | −26.53914 |  | 0.0000 |
| VASP | r2scan+rvv10 (spin) | 500 | Co2 | 10.802 | 333 | −27.11464 |  | 0.0000 |
| VASP | r2scan+rvv10 (spin) | 500 | Co4 | 10.802 | 45 | −54.14051 |  | 0.0000 |
| VASP | r2scan+rvv10 (spin) | 500 | Co4 | 10.802 | 115 | −54.27637 |  | 1.3386 |
| VASP | r2scan+rvv10 (spin) | 600 | Co1 | 10.802 | 328 | −13.94200 | 0.957 | 0.0000 |
